# The study of self-trapping for S1: Dy3V3Pb2F32

Its other runs
| Program | Run | Functional | Cutoff or basis | Atoms | k-mesh | Energy (eV) | Levels round the gap (eV) |
| --- | --- | --- | --- | --- | --- | --- | --- |
| VASP | supercell | pbesol | 300 eV | 120 | one point | −689.81736 | −1.876 −1.869 0.662 0.664 |
| VASP | supercell | r2scan+rvv10 | 420 eV | 120 | one point | −1395.08244 | −2.457 −2.449 0.467 0.469 |
| VASP | supercell distorted for a carrier | pbesol | 300 eV | 120 | one point | −688.92513 | 0.009 0.055 0.486 0.508 |
| VASP | supercell distorted for a carrier | pbesol | 300 eV | 120 | one point | −688.31242 | −0.164 0.275 0.485 0.541 |
| VASP | supercell distorted for a carrier | pbesol | 300 eV | 120 | one point | −688.33235 | −0.318 0.120 0.632 0.683 |
| VASP | supercell distorted for a carrier | pbesol | 300 eV | 120 | one point | −688.39377 | −0.797 0.325 0.542 0.590 |
| VASP | supercell distorted for a carrier | pbesol | 300 eV | 120 | one point | −688.11544 | −0.639 0.405 0.617 0.634 |
| VASP | supercell distorted for a carrier | r2scan+rvv10 | 420 eV | 120 | one point | −1393.99173 | −0.225 −0.154 0.272 0.291 |
| VASP | supercell distorted for a carrier | r2scan+rvv10 | 420 eV | 120 | one point | −1393.52251 | −1.103 0.083 0.326 0.377 |
| VASP | supercell distorted for a carrier | r2scan+rvv10 | 420 eV | 120 | one point | −1393.52965 | −0.737 0.100 0.301 0.358 |
| VASP | supercell | pbesol | 300 eV | 120 | one point | −689.81690 | −1.859 −1.830 0.638 0.650 |
| VASP | supercell | pbesol | 300 eV | 120 | one point | −689.81705 | −1.858 −1.852 0.640 0.647 |
| VASP | supercell | pbesol | 300 eV | 120 | one point | −689.81709 | −1.861 −1.856 0.642 0.649 |
